# The RPA on the volume for XeF2: HgXe2F6

Its other runs
| Program | Run | Functional | Cutoff or basis | k-mesh | Å³/atom | Energy (eV) | With exact exchange (eV) | RPA correlation (eV) |
| --- | --- | --- | --- | --- | --- | --- | --- | --- |
| VASP | RPA | pbe orbitals | 540 eV | 6×12×12 | 20.209 | −5.33094 |  |  |
| VASP | RPA | pbe orbitals | 540 eV | 2×2×4 | 20.209 | −5.26708 |  |  |
| VASP | RPA | pbe orbitals | 540 eV | 3×3×6 | 20.209 | −5.32864 |  |  |
| VASP | RPA | pbe orbitals | 540 eV | 5×5×5 | 20.209 | −5.33267 |  |  |
| VASP | RPA | pbe orbitals | 540 eV | 6×12×12 | 18.286 | −5.19001 |  |  |
| VASP | RPA | pbe orbitals | 540 eV | 6×12×12 | 22.335 | −5.40276 |  |  |
| VASP | RPA | pbe orbitals | 540 eV | 2×2×4 | 18.286 | −5.08717 | −16.89582 | −35.00971 |
| VASP | RPA | pbe orbitals | 400 eV | 2×2×4 | 18.286 | −4.41366 | −16.43394 | −29.13971 |
| VASP | RPA | pbe orbitals | 400 eV | 3×3×6 | 18.286 | −4.63915 | −16.36326 | −29.23572 |
| VASP | RPA | pbe orbitals | 400 eV | 5×5×5 | 18.286 | −4.64237 | −16.31695 | −29.24520 |
| VASP | RPA | pbe orbitals | 540 eV | 3×3×6 | 18.286 | −5.18239 |  |  |
| VASP | RPA | pbe orbitals | 540 eV | 5×5×5 | 18.286 | −5.18936 |  |  |
| VASP | RPA | pbe orbitals | 540 eV | 2×2×4 | 22.335 | −5.36286 | −17.20358 | −34.78036 |
| VASP | RPA | pbe orbitals | 400 eV | 2×2×4 | 22.335 | −4.76300 | −16.83357 | −28.89355 |
| VASP | RPA | pbe orbitals | 400 eV | 3×3×6 | 22.335 | −4.78846 | −16.62803 | −28.92124 |
| VASP | RPA | pbe orbitals | 400 eV | 5×5×5 | 22.335 | −4.80891 | −16.60712 | −28.93445 |
| VASP | RPA | pbe orbitals | 540 eV | 3×3×6 | 22.335 | −5.40115 |  |  |
| VASP | RPA | pbe orbitals | 540 eV | 5×5×5 | 22.335 | −5.40244 |  |  |
